# More states and competing phases in DFT: SrCuHg3Au2I12

DFT here is VASP in r²SCAN+rVV10.

F1-4, as DFT relaxed it:
P1; a 4.440, b 15.408, c 21.345, α 83.8, β 89.7, γ 89.9
Sr 0.488 0.186 0.132
Sr 0.980 0.480 0.680
Cu 0.992 0.025 0.205
Cu 0.480 0.465 0.810
Hg 0.487 0.399 0.352
Hg 0.037 0.112 0.645
Hg 0.492 0.912 0.371
Hg 0.965 0.914 0.805
Hg 0.979 0.294 0.942
Hg 0.478 0.706 0.534
Au 0.709 0.762 0.976
Au 0.792 0.642 0.140
Au 0.282 0.564 0.217
Au 0.733 0.262 0.495
I 0.525 0.047 0.579
I 0.989 0.990 0.426
I 0.988 0.049 0.083
I 0.717 0.928 0.926
I 0.039 0.715 0.881
I 0.993 0.337 0.071
I 0.474 0.610 0.740
I 0.542 0.414 0.218
I 0.974 0.781 0.592
I 0.438 0.223 0.399
I 0.449 0.870 0.732
I 0.987 0.176 0.247
I 0.488 0.520 0.560
I 0.985 0.491 0.396
I 0.693 0.596 0.028
I 0.977 0.460 0.878
I 0.481 0.181 0.932
I 0.377 0.813 0.069
I 0.974 0.107 0.774
I 0.492 0.937 0.237
I 0.052 0.295 0.589
I 0.472 0.727 0.402
I 0.481 0.336 0.743
I 0.988 0.705 0.241
Sr has 6 or 7 I at 3.30–3.63 Å; Cu has 4 I at 2.55–2.66 Å; Hg has 4 I at 2.75–2.97 Å; Au has 2 or 4 I at 2.57–2.67 Å.

The relaxation of F1-4 on the coarser k-mesh, printed by the script:
step    energy/eV  volume/Å³  force/(eV/Å)  pressure/GPa  cycles
   1  -1151.51623   1397.198        0.3049         1.038       5
   2  -1151.51623   1397.198        0.3056          1.03      11
   3  -1151.56942   1425.318         0.313         0.705      22
   4  -1151.65378   1441.553        0.2065         0.341      22
   5  -1151.70639   1441.011        0.0855        -0.056      18
   6  -1151.71509   1451.783        0.0188        -0.087      16

VASP's OSZICAR for F1-4, on the final 5×2×1 k-mesh:
       N       E                     dE             d eps       ncg     rms          rms(c)
DAV:   1    -0.115217754214E+04   -0.11522E+04   -0.10622E+01  4110   0.125E+01    0.170E+01
DAV:   2    -0.115205883260E+04    0.11871E+00   -0.22110E+00  4665   0.142E+01    0.110E+01
DAV:   3    -0.115245056940E+04   -0.39174E+00   -0.74005E+00  4545   0.143E+01    0.874E+00
DAV:   4    -0.115216704216E+04    0.28353E+00   -0.81905E-01  4455   0.797E+00    0.345E+00
DAV:   5    -0.115201396336E+04    0.15308E+00   -0.37779E-01  4245   0.849E+00    0.197E+00
DAV:   6    -0.115204073011E+04   -0.26767E-01   -0.50205E-01  5475   0.263E+00    0.131E+00
DAV:   7    -0.115203046348E+04    0.10267E-01   -0.14498E-01  4215   0.267E+00    0.672E-01
DAV:   8    -0.115203190877E+04   -0.14453E-02   -0.37573E-02  4890   0.903E-01    0.407E-01
DAV:   9    -0.115203143827E+04    0.47050E-03   -0.10540E-02  4875   0.385E-01    0.269E-01
DAV:  10    -0.115203114837E+04    0.28990E-03   -0.50174E-03  5325   0.424E-01    0.209E-01
DAV:  11    -0.115203124313E+04   -0.94766E-04   -0.12247E-03  3990   0.109E-01    0.184E-01
DAV:  12    -0.115203120034E+04    0.42791E-04   -0.19822E-04  4560   0.101E-01    0.724E-02
DAV:  13    -0.115203114770E+04    0.52643E-04   -0.14260E-04  3840   0.761E-02    0.430E-02
DAV:  14    -0.115203114699E+04    0.70367E-06   -0.15385E-04  4170   0.724E-02    0.272E-02
DAV:  15    -0.115203115030E+04   -0.33054E-05   -0.44822E-05  3180   0.268E-02
   1 F= -.11520312E+04 E0= -.11520312E+04  d E =-.592490E-19

S591, as DFT relaxed it:
P1; a 4.355, b 8.135, c 20.829, α 80.3, β 85.5, γ 80.9
Sr 0.956 0.548 0.013
Cu 0.468 0.660 0.861
Hg 0.376 0.806 0.359
Hg 0.603 0.207 0.189
Hg 0.093 0.472 0.525
Au 0.897 0.101 0.678
Au 0.604 0.933 0.786
I 0.015 0.866 0.465
I 0.484 0.014 0.608
I 0.398 0.855 0.948
I 0.019 0.122 0.093
I 0.408 0.578 0.129
I 0.537 0.358 0.927
I 0.843 0.740 0.273
I 0.157 0.192 0.777
I 0.541 0.383 0.437
I 0.682 0.497 0.626
I 0.171 0.207 0.288
I 0.020 0.662 0.783
Sr has 7 I at 3.26–3.56 Å; Cu has 4 I at 2.57–2.79 Å; Hg has 2 or 3 I at 2.66–3.08 Å; Au has 2 or 3 I at 2.63–2.89 Å.

The relaxation of S591 on the coarser k-mesh, printed by the script:
step   energy/eV  volume/Å³  force/(eV/Å)  pressure/GPa  cycles
   1  -575.99765    695.991         0.289         0.923      23
   2  -576.01743    709.998        0.2944         0.607      22
   3  -576.06918    714.126        0.0769          0.05      23
   4  -576.07605    712.442         0.052         0.037      17
   5  -576.08069    714.978        0.0171         0.045      18
   6  -576.08014    717.489        0.0221        -0.027      17
   7  -576.08089    717.053        0.0255         0.006      23
   8  -576.07518    722.136        0.0421        -0.077      17
   9   -576.0799    718.794        0.0162        -0.055      18
  10  -576.08071     717.19        0.0143         0.013      17

VASP's OSZICAR for S591, on the final 8×4×2 k-mesh:
       N       E                     dE             d eps       ncg     rms          rms(c)
DAV:   1    -0.578798356125E+03   -0.57880E+03   -0.11461E+01 14520   0.426E+01    0.217E+01
DAV:   2    -0.593333423886E+03   -0.14535E+02   -0.30846E+02 14920   0.792E+01    0.831E+01
DAV:   3    -0.589971951550E+03    0.33615E+01   -0.18127E+01 15656   0.157E+01    0.463E+01
DAV:   4    -0.579009996842E+03    0.10962E+02   -0.11751E+01 16008   0.267E+01    0.159E+01
DAV:   5    -0.575878829033E+03    0.31312E+01   -0.18441E+01 16184   0.248E+01    0.665E+00
DAV:   6    -0.576224990699E+03   -0.34616E+00   -0.34176E+00 16192   0.892E+00    0.662E+00
DAV:   7    -0.576083110927E+03    0.14188E+00   -0.13477E+00 13376   0.915E+00    0.366E+00
DAV:   8    -0.576084998642E+03   -0.18877E-02   -0.20096E-01 15376   0.255E+00    0.309E+00
DAV:   9    -0.576081577159E+03    0.34215E-02   -0.44532E-02 13480   0.161E+00    0.198E+00
DAV:  10    -0.576082024271E+03   -0.44711E-03   -0.13667E-02 17064   0.568E-01    0.131E+00
DAV:  11    -0.576083197794E+03   -0.11735E-02   -0.52012E-03 13464   0.730E-01    0.890E-01
DAV:  12    -0.576081864422E+03    0.13334E-02   -0.21189E-03 13632   0.567E-01    0.696E-01
DAV:  13    -0.576081532969E+03    0.33145E-03   -0.11180E-03 15488   0.307E-01    0.533E-01
DAV:  14    -0.576081502099E+03    0.30870E-04   -0.35325E-04 14160   0.892E-02    0.433E-01
DAV:  15    -0.576081491282E+03    0.10817E-04   -0.27360E-05  9248   0.404E-02    0.417E-01
DAV:  16    -0.576081475617E+03    0.15664E-04   -0.11344E-05  6816   0.296E-02    0.370E-01
DAV:  17    -0.576081452114E+03    0.23503E-04   -0.48602E-05 10064   0.421E-02    0.253E-01
DAV:  18    -0.576081446379E+03    0.57354E-05   -0.35992E-05  9616   0.399E-02    0.187E-01
DAV:  19    -0.576081445905E+03    0.47432E-06   -0.15267E-05  7336   0.328E-02
   1 F= -.57608145E+03 E0= -.57606908E+03  d E =-.247220E-01

S14, as DFT relaxed it:
P1; a 4.409, b 16.052, c 21.487, α 76.5, β 84.9, γ 88.5
Sr 0.929 0.553 0.680
Sr 0.469 0.746 0.487
Cu 0.947 0.023 0.814
Cu 0.536 0.139 0.485
Hg 0.322 0.827 0.941
Hg 0.238 0.144 0.165
Hg 0.102 0.340 0.376
Hg 0.334 0.226 0.980
Hg 0.358 0.496 0.851
Hg 0.215 0.543 0.198
Au 0.227 0.081 0.649
Au 0.216 0.764 0.316
Au 0.708 0.886 0.321
Au 0.596 0.716 0.054
I 0.495 0.995 0.566
I 0.930 0.913 0.423
I 0.329 0.057 0.067
I 0.421 0.006 0.885
I 0.844 0.753 0.885
I 0.233 0.314 0.077
I 0.386 0.654 0.757
I 0.291 0.366 0.242
I 0.930 0.757 0.598
I 0.057 0.160 0.414
I 0.038 0.934 0.730
I 0.704 0.128 0.251
I 0.477 0.538 0.571
I 0.584 0.420 0.421
I 0.293 0.577 0.062
I 0.824 0.477 0.935
I 0.864 0.232 0.897
I 0.925 0.847 0.054
I 0.965 0.168 0.731
I 0.444 0.880 0.218
I 0.421 0.229 0.569
I 0.022 0.644 0.412
I 0.414 0.396 0.757
I 0.705 0.628 0.241
Sr has 7 I at 3.24–3.64 Å; Cu has 4 I at 2.56–2.68 Å; Hg has 4 I at 2.78–2.94 Å; Au has 2 or 4 I at 2.59–2.69 Å.

The relaxation of S14 on the coarser k-mesh, printed by the script:
step    energy/eV  volume/Å³  force/(eV/Å)  pressure/GPa  cycles
   1  -1151.48692   1430.816        0.3897         0.968      71
   2  -1151.53172   1459.602        0.3977         0.749      16
   3  -1151.68435   1480.951        0.1473          0.13      23
   4  -1151.71565    1468.81          0.06         0.044      23
   5  -1151.72115   1477.668        0.0521        -0.083      18
   6  -1151.72378   1479.039        0.0245        -0.086      18
   7  -1151.72602   1473.935        0.1146        -0.164      23
   8  -1151.70873   1464.834        0.2058         0.068      17
   9  -1151.71532   1460.395        0.0865         0.078      29
  10  -1151.72581   1469.305        0.0461        -0.014      20
  11  -1151.72362   1473.068        0.1105        -0.032      18
  12  -1151.72836    1472.47        0.0209         0.006      19

VASP's OSZICAR for S14, on the final 5×2×1 k-mesh:
DAV:  16    -0.117609922578E+04   -0.81824E+01   -0.13476E+01  5496   0.161E+01    0.937E+01
DAV:  17    -0.117431796498E+04    0.17813E+01   -0.74271E-01  5032   0.499E+00    0.890E+01
DAV:  18    -0.117073662355E+04    0.35813E+01   -0.81763E-01  5352   0.514E+00    0.819E+01
DAV:  19    -0.115474918172E+04    0.15987E+02   -0.27184E+01  5216   0.293E+01    0.361E+01
DAV:  20    -0.115220905636E+04    0.25401E+01   -0.12869E+01  5440   0.185E+01    0.160E+01
DAV:  21    -0.115229717913E+04   -0.88123E-01   -0.30041E+00  5640   0.105E+01    0.108E+01
DAV:  22    -0.115231018751E+04   -0.13008E-01   -0.26343E-01  4944   0.231E+00    0.103E+01
DAV:  23    -0.115248492687E+04   -0.17474E+00   -0.38002E-01  5080   0.434E+00    0.116E+01
DAV:  24    -0.115233248644E+04    0.15244E+00   -0.76052E-02  5384   0.194E+00    0.112E+01
DAV:  25    -0.115247660041E+04   -0.14411E+00   -0.53013E-01  5288   0.622E+00    0.154E+01
DAV:  26    -0.115300749402E+04   -0.53089E+00   -0.10613E+00  5456   0.588E+00    0.204E+01
DAV:  27    -0.115306829459E+04   -0.60801E-01   -0.13992E-01  5312   0.153E+00    0.232E+01
DAV:  28    -0.115354774844E+04   -0.47945E+00   -0.23321E-01  5288   0.347E+00    0.273E+01
DAV:  29    -0.115279530220E+04    0.75245E+00   -0.45879E-01  4952   0.556E+00    0.204E+01
DAV:  30    -0.115280975746E+04   -0.14455E-01   -0.11925E-01  4408   0.859E-01    0.200E+01
DAV:  31    -0.115251025652E+04    0.29950E+00   -0.22098E-01  5400   0.341E+00    0.161E+01
DAV:  32    -0.115205507652E+04    0.45518E+00   -0.18921E+00  5328   0.993E+00    0.115E+01
DAV:  33    -0.115217461706E+04   -0.11954E+00   -0.16402E+00  5608   0.751E+00    0.176E+01
DAV:  34    -0.115238025578E+04   -0.20564E+00   -0.44571E-01  5512   0.497E+00    0.232E+01
DAV:  35    -0.115240633812E+04   -0.26082E-01   -0.12274E-01  5216   0.112E+00    0.240E+01
DAV:  36    -0.115239679825E+04    0.95399E-02   -0.49244E-03  5416   0.237E-01    0.242E+01
DAV:  37    -0.115239666467E+04    0.13358E-03   -0.27362E-04  4224   0.680E-02    0.242E+01
DAV:  38    -0.115237171871E+04    0.24946E-01   -0.20922E-03  5072   0.381E-01    0.239E+01
DAV:  39    -0.115249894571E+04   -0.12723E+00   -0.36583E-02  5272   0.211E+00    0.274E+01
DAV:  40    -0.115345552939E+04   -0.95658E+00   -0.13331E+00  5312   0.975E+00    0.415E+01
DAV:  41    -0.115345515496E+04    0.37444E-03   -0.45546E-01  4616   0.211E+00    0.419E+01
DAV:  42    -0.115345790116E+04   -0.27462E-02   -0.16561E-02  5688   0.587E-01    0.427E+01
DAV:  43    -0.115347124384E+04   -0.13343E-01   -0.24982E-03  5648   0.195E-01    0.433E+01
DAV:  44    -0.115334576125E+04    0.12548E+00   -0.93733E-03  5288   0.966E-01    0.419E+01
DAV:  45    -0.115308799050E+04    0.25777E+00   -0.84315E-02  5320   0.214E+00    0.386E+01
DAV:  46    -0.115306406945E+04    0.23921E-01   -0.19808E-02  5256   0.540E-01    0.379E+01
DAV:  47    -0.115294518530E+04    0.11888E+00   -0.18721E-02  5320   0.115E+00    0.359E+01
DAV:  48    -0.115237941654E+04    0.56577E+00   -0.56537E-01  5272   0.660E+00    0.258E+01
DAV:  49    -0.115234038207E+04    0.39034E-01   -0.27328E-01  5512   0.187E+00    0.225E+01
DAV:  50    -0.115215972528E+04    0.18066E+00   -0.18845E-01  5304   0.400E+00    0.152E+01
DAV:  51    -0.115208481068E+04    0.74915E-01   -0.36773E-01  5680   0.322E+00    0.950E+00
DAV:  52    -0.115203989050E+04    0.44920E-01   -0.21770E-01  5384   0.437E+00    0.269E+00
DAV:  53    -0.115205170966E+04   -0.11819E-01   -0.11772E-01  4784   0.103E+00    0.254E+00
DAV:  54    -0.115205273204E+04   -0.10224E-02   -0.42710E-03  5144   0.230E-01    0.248E+00
DAV:  55    -0.115205270071E+04    0.31334E-04   -0.64916E-04  4536   0.874E-02    0.248E+00
DAV:  56    -0.115205283026E+04   -0.12956E-03   -0.19816E-05  2632   0.294E-02    0.250E+00
DAV:  57    -0.115205350472E+04   -0.67445E-03   -0.23624E-02  5432   0.122E+00    0.899E+00
DAV:  58    -0.115205431701E+04   -0.81230E-03   -0.29636E-02  5512   0.889E-01    0.115E+01
DAV:  59    -0.115205466190E+04   -0.34489E-03   -0.16195E-02  5632   0.656E-01    0.129E+01
DAV:  60    -0.115205334187E+04    0.13200E-02   -0.11425E-03  5272   0.172E-01    0.137E+01
DAV:  61    -0.115205259302E+04    0.74885E-03   -0.12823E-03  5216   0.199E-01    0.128E+01
DAV:  62    -0.115204693985E+04    0.56532E-02   -0.54777E-02  5320   0.211E+00    0.197E+00
DAV:  63    -0.115205016854E+04   -0.32287E-02   -0.34258E-02  4880   0.417E-01    0.174E+00
DAV:  64    -0.115205011560E+04    0.52937E-04   -0.20612E-03  5576   0.224E-01    0.149E+00
DAV:  65    -0.115205012587E+04   -0.10267E-04   -0.13672E-03  5640   0.262E-01    0.915E-01
DAV:  66    -0.115205001653E+04    0.10934E-03   -0.13100E-03  5312   0.162E-01    0.629E-01
DAV:  67    -0.115204933170E+04    0.68483E-03   -0.13375E-03  5064   0.336E-01    0.484E-01
DAV:  68    -0.115204928167E+04    0.50023E-04   -0.17588E-03  5416   0.203E-01    0.406E-01
DAV:  69    -0.115204926409E+04    0.17580E-04   -0.25681E-04  5112   0.110E-01    0.387E-01
DAV:  70    -0.115204918596E+04    0.78137E-04   -0.25484E-04  5080   0.951E-02    0.317E-01
DAV:  71    -0.115204915894E+04    0.27017E-04   -0.22073E-04  4736   0.919E-02    0.273E-01
DAV:  72    -0.115204916733E+04   -0.83848E-05   -0.24513E-04  4624   0.933E-02    0.341E-01
DAV:  73    -0.115204914679E+04    0.20535E-04   -0.17562E-04  4856   0.836E-02    0.252E-01
DAV:  74    -0.115204914764E+04   -0.85423E-06   -0.60807E-05  3392   0.346E-02
   1 F= -.11520491E+04 E0= -.11520491E+04  d E =-.434544E-21

S2235, as DFT relaxed it:
P-1; a 8.564, b 11.456, c 16.083, α 70.8, β 83.9, γ 82.4
Sr 2i 0.652 0.686 0.475
Cu 2i 0.385 0.449 0.691
Hg 2i 0.269 0.947 0.763
Hg 2i 0.347 0.679 0.084
Hg 2i 0.948 0.266 0.370
Au 2i 0.734 0.616 0.919
Au 1a 0.000 0.000 0.000
Au 1b 0.000 0.000 0.500
I 2i 0.113 0.445 0.648
I 2i 0.484 0.931 0.320
I 2i 0.361 0.600 0.391
I 2i 0.027 0.136 0.597
I 2i 0.651 0.207 0.405
I 2i 0.744 0.716 0.668
I 2i 0.781 0.877 0.111
I 2i 0.792 0.097 0.876
I 2i 0.048 0.794 0.829
I 2i 0.931 0.430 0.910
I 2i 0.526 0.799 0.922
I 2i 0.598 0.515 0.164
Sr has 7 I at 3.24–3.51 Å; Cu has 3 I at 2.51–2.52 Å; Hg has 2 or 4 I at 2.65–2.93 Å; Au has 2 or 4 I at 2.57–2.68 Å.

The relaxation of S2235 on the coarser k-mesh, printed by the script:
step    energy/eV  volume/Å³  force/(eV/Å)  pressure/GPa  cycles
   1  -1150.96368   1438.045        0.3231         0.798      16
   2  -1150.98972   1466.985         0.317         0.549      17
   3  -1151.08549   1468.138        0.1702         0.277      17
   4  -1151.11477     1464.3        0.0912         -0.04      19
   5  -1151.11139   1469.859         0.069         0.009      17
   6  -1151.12131   1475.473        0.0599         0.001      16
   7  -1151.12709   1471.003        0.1099         0.267      25
   8  -1151.12212   1478.856        0.0536        -0.069      16
   9  -1151.12575   1477.039         0.035        -0.068      17
  10  -1151.09289   1472.578        0.1946        -0.058      18
  11  -1151.12551   1473.503        0.0324        -0.015      27

VASP's OSZICAR for S2235, on the final 3×2×2 k-mesh:
DAV:  78    -0.115137670817E+04   -0.29053E-02   -0.36390E-03  5968   0.274E-01    0.693E+00
DAV:  79    -0.115138369364E+04   -0.69855E-02   -0.76996E-04  5400   0.316E-01    0.692E+00
DAV:  80    -0.115136364424E+04    0.20049E-01   -0.26620E-03  4664   0.654E-01    0.692E+00
DAV:  81    -0.115137054402E+04   -0.68998E-02   -0.57247E-04  4392   0.254E-01    0.694E+00
DAV:  82    -0.115132422664E+04    0.46317E-01   -0.61718E-02  5944   0.284E+00    0.632E+00
DAV:  83    -0.115133804923E+04   -0.13823E-01   -0.65555E-02  6944   0.787E-01    0.595E+00
DAV:  84    -0.115136693673E+04   -0.28887E-01   -0.18695E-02  5592   0.135E+00    0.561E+00
DAV:  85    -0.115142640400E+04   -0.59467E-01   -0.24782E-02  6432   0.228E+00    0.522E+00
DAV:  86    -0.115152959690E+04   -0.10319E+00   -0.86483E-02  6664   0.240E+00    0.508E+00
DAV:  87    -0.115157453655E+04   -0.44940E-01   -0.78726E-02  7232   0.111E+00    0.485E+00
DAV:  88    -0.115156209909E+04    0.12437E-01   -0.71754E-03  6376   0.546E-01    0.474E+00
DAV:  89    -0.115155456528E+04    0.75338E-02   -0.17450E-03  6856   0.212E-01    0.473E+00
DAV:  90    -0.115154783621E+04    0.67291E-02   -0.42916E-04  5240   0.135E-01    0.473E+00
DAV:  91    -0.115149808003E+04    0.49756E-01   -0.65820E-03  7096   0.967E-01    0.461E+00
DAV:  92    -0.115152786972E+04   -0.29790E-01   -0.37062E-02  6448   0.175E+00    0.427E+00
DAV:  93    -0.115150812263E+04    0.19747E-01   -0.20106E-02  7032   0.862E-01    0.432E+00
DAV:  94    -0.115150550405E+04    0.26186E-02   -0.48822E-03  6792   0.478E-01    0.434E+00
DAV:  95    -0.115147985308E+04    0.25651E-01   -0.31044E-03  6120   0.625E-01    0.418E+00
DAV:  96    -0.115139034453E+04    0.89509E-01   -0.24655E-02  6248   0.234E+00    0.417E+00
DAV:  97    -0.115136841310E+04    0.21931E-01   -0.61571E-02  7168   0.203E+00    0.352E+00
DAV:  98    -0.115133001735E+04    0.38396E-01   -0.36604E-02  6880   0.109E+00    0.328E+00
DAV:  99    -0.115128816971E+04    0.41848E-01   -0.22710E-02  6888   0.164E+00    0.315E+00
DAV: 100    -0.115125989287E+04    0.28277E-01   -0.35184E-02  7104   0.108E+00    0.273E+00
DAV: 101    -0.115125150782E+04    0.83850E-02   -0.82848E-03  6616   0.411E-01    0.268E+00
DAV: 102    -0.115115203927E+04    0.99469E-01   -0.10539E-01  6280   0.598E+00    0.225E+00
DAV: 103    -0.115117056410E+04   -0.18525E-01   -0.21781E-01  6336   0.878E-01    0.221E+00
DAV: 104    -0.115116906682E+04    0.14973E-02   -0.16717E-02  6112   0.100E+00    0.222E+00
DAV: 105    -0.115116879643E+04    0.27038E-03   -0.19464E-02  6176   0.128E+00    0.196E+00
DAV: 106    -0.115116223834E+04    0.65581E-02   -0.24503E-02  6752   0.131E+00    0.194E+00
DAV: 107    -0.115116471298E+04   -0.24746E-02   -0.34409E-02  7352   0.159E+00    0.132E+00
DAV: 108    -0.115116620892E+04   -0.14959E-02   -0.14583E-02  6616   0.368E-01    0.121E+00
DAV: 109    -0.115116381008E+04    0.23988E-02   -0.30789E-03  6032   0.560E-01    0.117E+00
DAV: 110    -0.115116327005E+04    0.54003E-03   -0.64526E-03  7328   0.413E-01    0.113E+00
DAV: 111    -0.115116158443E+04    0.16856E-02   -0.54381E-03  7152   0.650E-01    0.829E-01
DAV: 112    -0.115116156171E+04    0.22720E-04   -0.40449E-03  6992   0.383E-01    0.762E-01
DAV: 113    -0.115116168842E+04   -0.12671E-03   -0.54989E-04  5848   0.136E-01    0.777E-01
DAV: 114    -0.115116177708E+04   -0.88663E-04   -0.26028E-04  5552   0.165E-01    0.703E-01
DAV: 115    -0.115116192657E+04   -0.14949E-03   -0.72617E-04  6336   0.338E-01    0.592E-01
DAV: 116    -0.115116209571E+04   -0.16914E-03   -0.25867E-03  7008   0.364E-01    0.490E-01
DAV: 117    -0.115116174982E+04    0.34589E-03   -0.16876E-03  6928   0.348E-01    0.483E-01
DAV: 118    -0.115116179662E+04   -0.46795E-04   -0.67595E-04  5488   0.748E-02    0.482E-01
DAV: 119    -0.115116178225E+04    0.14370E-04   -0.25938E-05  3144   0.451E-02    0.479E-01
DAV: 120    -0.115116187137E+04   -0.89122E-04   -0.26294E-04  4056   0.157E-01    0.471E-01
DAV: 121    -0.115116186842E+04    0.29507E-05   -0.32600E-04  6304   0.142E-01    0.440E-01
DAV: 122    -0.115116208799E+04   -0.21958E-03   -0.11243E-03  5912   0.301E-01    0.401E-01
DAV: 123    -0.115116211832E+04   -0.30322E-04   -0.61843E-04  5464   0.599E-02    0.415E-01
DAV: 124    -0.115116209905E+04    0.19267E-04   -0.17245E-05  2952   0.222E-02    0.417E-01
DAV: 125    -0.115116201713E+04    0.81917E-04   -0.36739E-04  4080   0.176E-01    0.440E-01
DAV: 126    -0.115116196894E+04    0.48191E-04   -0.40053E-04  6312   0.217E-01    0.508E-01
DAV: 127    -0.115116222093E+04   -0.25199E-03   -0.41632E-04  5888   0.196E-01    0.466E-01
DAV: 128    -0.115116241980E+04   -0.19887E-03   -0.50698E-04  6144   0.209E-01    0.515E-01
DAV: 129    -0.115116244777E+04   -0.27964E-04   -0.29586E-04  4912   0.470E-02    0.513E-01
DAV: 130    -0.115116251248E+04   -0.64717E-04   -0.72727E-05  3984   0.102E-01    0.511E-01
DAV: 131    -0.115116224549E+04    0.26699E-03   -0.43215E-04  6440   0.166E-01    0.523E-01
DAV: 132    -0.115116257208E+04   -0.32659E-03   -0.61336E-04  6672   0.222E-01    0.439E-01
DAV: 133    -0.115116259007E+04   -0.17993E-04   -0.23530E-04  5040   0.642E-02    0.462E-01
DAV: 134    -0.115116257408E+04    0.15993E-04   -0.12801E-05  2728   0.226E-02    0.467E-01
DAV: 135    -0.115116259938E+04   -0.25305E-04   -0.77207E-06  2440   0.246E-02    0.466E-01
DAV: 136    -0.115116260011E+04   -0.72578E-06   -0.37158E-06  2256   0.128E-02
   1 F= -.11511626E+04 E0= -.11511626E+04  d E =-.102736E-10

S2364, as DFT relaxed it:
P21; a 8.644, b 15.066, c 11.415, α 90.0, β 102.5, γ 90.0
Sr 2a 0.227 0.704 0.264
Cu 2a 0.758 0.012 0.427
Hg 2a 0.157 0.223 0.111
Hg 2a 0.591 0.962 0.752
Hg 2a 0.049 0.262 0.452
Au 2a 0.474 0.184 0.883
Au 2a 0.027 0.485 0.700
I 2a 0.664 0.532 0.148
I 2a 0.082 0.802 0.781
I 2a 0.884 0.791 0.117
I 2a 0.702 0.060 0.201
I 2a 0.999 0.099 0.565
I 2a 0.871 0.026 0.892
I 2a 0.534 0.073 0.533
I 2a 0.319 0.340 0.583
I 2a 0.375 0.831 0.087
I 2a 0.460 0.282 0.264
I 2a 0.186 0.877 0.441
I 2a 0.207 0.048 0.187
Sr has 6 I at 3.23–3.44 Å; Cu has 4 I at 2.62–2.67 Å; Hg has 4 I at 2.72–3.11 Å; Au has 2 or 3 I at 2.56–2.79 Å.

The relaxation of S2364 on the coarser k-mesh, printed by the script:
step    energy/eV  volume/Å³  force/(eV/Å)  pressure/GPa  cycles
   1   -1151.1393   1406.627        0.2391         0.896      52
   2  -1151.18597   1434.941        0.2408         0.638      16
   3  -1151.28355   1451.264        0.0281        -0.011      17

VASP's OSZICAR for S2364, on the final 4×3×3 k-mesh:
       N       E                     dE             d eps       ncg     rms          rms(c)
DAV:   1     0.494073359493E+04    0.49407E+04   -0.21182E+05 15864   0.179E+03
DAV:   2    -0.185108869378E+02   -0.49592E+04   -0.46589E+04 19096   0.686E+02
DAV:   3    -0.113768766581E+04   -0.11192E+04   -0.10814E+04 25368   0.337E+02
DAV:   4    -0.128149389307E+04   -0.14381E+03   -0.13967E+03 26392   0.180E+02
DAV:   5    -0.129591318657E+04   -0.14419E+02   -0.14213E+02 26880   0.471E+01
DAV:   6    -0.129747676290E+04   -0.15636E+01   -0.15440E+01 25176   0.154E+01    0.818E+01
DAV:   7    -0.115241752046E+04    0.14506E+03   -0.83515E+01 21960   0.635E+01    0.610E+01
DAV:   8    -0.115083771882E+04    0.15798E+01   -0.21798E+01 25320   0.391E+01    0.441E+01
DAV:   9    -0.115205249478E+04   -0.12148E+01   -0.16020E+01 25672   0.165E+01    0.271E+01
DAV:  10    -0.115175438032E+04    0.29811E+00   -0.36246E+00 19856   0.205E+01    0.684E+00
DAV:  11    -0.115147690081E+04    0.27748E+00   -0.22320E+00 25640   0.882E+00    0.783E+00
DAV:  12    -0.115148710770E+04   -0.10207E-01   -0.28927E-01 25544   0.176E+00    0.718E+00
DAV:  13    -0.115145633351E+04    0.30774E-01   -0.39328E-02 21264   0.289E+00    0.640E+00
DAV:  14    -0.115137481177E+04    0.81522E-01   -0.29998E-01 24416   0.262E+00    0.450E+00
DAV:  15    -0.115133125327E+04    0.43558E-01   -0.11029E-01 25560   0.247E+00    0.420E+00
DAV:  16    -0.115131620439E+04    0.15049E-01   -0.67169E-02 26000   0.188E+00    0.386E+00
DAV:  17    -0.115131207257E+04    0.41318E-02   -0.17435E-02 23584   0.773E-01    0.316E+00
DAV:  18    -0.115130928055E+04    0.27920E-02   -0.70076E-03 24216   0.425E-01    0.278E+00
DAV:  19    -0.115130195168E+04    0.73289E-02   -0.11726E-02 25544   0.941E-01    0.165E+00
DAV:  20    -0.115130030196E+04    0.16497E-02   -0.15635E-02 26104   0.674E-01    0.833E-01
DAV:  21    -0.115130026125E+04    0.40712E-04   -0.24708E-03 24656   0.276E-01    0.399E-01
DAV:  22    -0.115130018089E+04    0.80354E-04   -0.15933E-03 24944   0.273E-01    0.210E-01
DAV:  23    -0.115130021342E+04   -0.32530E-04   -0.43694E-04 18632   0.115E-01    0.943E-02
DAV:  24    -0.115130023223E+04   -0.18808E-04   -0.90410E-05 16672   0.127E-01    0.129E-01
DAV:  25    -0.115130024867E+04   -0.16438E-04   -0.97651E-05 15240   0.420E-02    0.148E-01
DAV:  26    -0.115130024079E+04    0.78848E-05   -0.16894E-05  9936   0.377E-02
   1 F= -.11513002E+04 E0= -.11512919E+04  d E =-.167683E-01  mag=     1.8130

S2510, as DFT relaxed it:
Pc; a 10.871, b 11.936, c 15.043, α 90.0, β 132.3, γ 90.0
Sr 2a 0.179 0.967 0.409
Cu 2a 0.889 0.214 0.470
Hg 2a 0.366 0.767 0.189
Hg 2a 0.462 0.369 0.442
Hg 2a 0.852 0.866 0.493
Au 2a 0.435 0.369 0.090
Au 2a 0.322 0.312 0.864
I 2a 0.487 0.832 0.043
I 2a 0.518 0.855 0.499
I 2a 0.183 0.495 0.260
I 2a 0.686 0.479 0.139
I 2a 0.092 0.658 0.983
I 2a 0.604 0.685 0.834
I 2a 0.958 0.198 0.667
I 2a 0.324 0.003 0.686
I 2a 0.824 0.025 0.351
I 2a 0.674 0.336 0.861
I 2a 0.014 0.814 0.723
I 2a 0.142 0.710 0.496
Sr has 7 I at 3.24–3.46 Å; Cu has 4 I at 2.53–2.66 Å; Hg has 3 or 4 I at 2.69–3.33 Å; Au has 2 or 3 I at 2.62–2.86 Å.

The relaxation of S2510 on the coarser k-mesh, printed by the script:
step    energy/eV  volume/Å³  force/(eV/Å)  pressure/GPa  cycles
   1  -1150.76687   1408.665        0.3201         1.028      24
   2  -1150.82009    1437.02        0.3167         0.715      16
   3  -1150.97375   1440.917        0.1546         0.392      16
   4  -1151.01277   1455.647        0.0521        -0.068      14
   5  -1151.03125   1450.192        0.0571        -0.103      17
   6  -1151.03792   1444.413        0.1048        -0.084      21
   7  -1151.04308    1444.37         0.051         0.027      17
   8  -1151.05039   1439.265        0.0518         0.107      16
   9  -1151.05227   1444.628        0.0272         0.018      16

VASP's OSZICAR for S2510, on the final 3×3×3 k-mesh:
       N       E                     dE             d eps       ncg     rms          rms(c)
DAV:   1     0.493303602902E+04    0.49330E+04   -0.21168E+05 11400   0.177E+03
DAV:   2    -0.350743894382E+02   -0.49681E+04   -0.46570E+04 13712   0.678E+02
DAV:   3    -0.114273326286E+04   -0.11077E+04   -0.10710E+04 18176   0.336E+02
DAV:   4    -0.128241917671E+04   -0.13969E+03   -0.13595E+03 19000   0.176E+02
DAV:   5    -0.129638968778E+04   -0.13971E+02   -0.13759E+02 19456   0.465E+01
DAV:   6    -0.129792366752E+04   -0.15340E+01   -0.15128E+01 18600   0.153E+01    0.796E+01
DAV:   7    -0.115219694165E+04    0.14573E+03   -0.81512E+01 16448   0.609E+01    0.572E+01
DAV:   8    -0.115095220564E+04    0.12447E+01   -0.20051E+01 18840   0.355E+01    0.413E+01
DAV:   9    -0.115136656685E+04   -0.41436E+00   -0.11153E+01 17456   0.168E+01    0.250E+01
DAV:  10    -0.115161734066E+04   -0.25077E+00   -0.31004E+00 14240   0.116E+01    0.654E+00
DAV:  11    -0.115116420554E+04    0.45314E+00   -0.86354E-01 19056   0.689E+00    0.724E+00
DAV:  12    -0.115124840524E+04   -0.84200E-01   -0.21877E-01 16392   0.192E+00    0.759E+00
DAV:  13    -0.115114225686E+04    0.10615E+00   -0.83800E-02 18216   0.263E+00    0.635E+00
DAV:  14    -0.115113274388E+04    0.95130E-02   -0.66173E-01 18560   0.493E+00    0.282E+00
DAV:  15    -0.115111225457E+04    0.20489E-01   -0.15795E-01 16144   0.250E+00    0.204E+00
DAV:  16    -0.115111194988E+04    0.30468E-03   -0.26074E-02 17304   0.554E-01    0.180E+00
DAV:  17    -0.115111219336E+04   -0.24348E-03   -0.16954E-03 17352   0.158E-01    0.161E+00
DAV:  18    -0.115111032365E+04    0.18697E-02   -0.43907E-03 17584   0.548E-01    0.979E-01
DAV:  19    -0.115111056996E+04   -0.24631E-03   -0.11245E-02 18248   0.578E-01    0.265E-01
DAV:  20    -0.115111107090E+04   -0.50094E-03   -0.16104E-03 18080   0.174E-01    0.316E-01
DAV:  21    -0.115111123450E+04   -0.16360E-03   -0.18913E-04 15016   0.619E-02    0.293E-01
DAV:  22    -0.115111147824E+04   -0.24374E-03   -0.45105E-04 14664   0.983E-02    0.118E-01
DAV:  23    -0.115111161251E+04   -0.13426E-03   -0.42585E-04 15312   0.747E-02    0.729E-02
DAV:  24    -0.115111167030E+04   -0.57793E-04   -0.26814E-04 15904   0.871E-02    0.747E-02
DAV:  25    -0.115111168524E+04   -0.14941E-04   -0.77988E-05 11696   0.380E-02    0.365E-02
DAV:  26    -0.115111168583E+04   -0.58641E-06   -0.58335E-06  6448   0.197E-02
   1 F= -.11511117E+04 E0= -.11510889E+04  d E =-.456369E-01  mag=     1.4879

AuI, as DFT relaxed it:
P42/ncm (origin choice 1); a 4.281, b 4.281, c 14.079, α 90.0, β 90.0, γ 90.0
Au 4c 0.750 0.250 0.750
I 4e 0.000 0.500 0.598
Au has 2 I at 2.63 Å.

The relaxation of AuI on the coarser k-mesh, printed by the script:
step   energy/eV  volume/Å³  force/(eV/Å)  pressure/GPa  cycles
   1   -295.3525    266.469         0.165         -0.93      10
   2  -295.36241    261.173        0.1796        -0.712      18
   3  -295.37021     257.15         0.012         0.081      12
   4  -295.37051    258.059        0.0018        -0.002      13

VASP's OSZICAR for AuI, on the final 6×6×2 k-mesh:
       N       E                     dE             d eps       ncg     rms          rms(c)
DAV:   1    -0.295390004884E+03   -0.29539E+03   -0.20108E+00  3640   0.146E+01    0.638E+00
DAV:   2    -0.295388301726E+03    0.17032E-02   -0.15031E-01  5016   0.418E+00    0.436E+00
DAV:   3    -0.295387707555E+03    0.59417E-03   -0.46875E-02  4512   0.164E+00    0.613E-01
DAV:   4    -0.295385499204E+03    0.22084E-02   -0.72438E-03  4816   0.103E+00    0.236E-01
DAV:   5    -0.295385491984E+03    0.72196E-05   -0.12134E-03  4560   0.231E-01    0.105E-01
DAV:   6    -0.295385511250E+03   -0.19266E-04   -0.82692E-05  4464   0.123E-01    0.484E-02
DAV:   7    -0.295385515452E+03   -0.42027E-05   -0.13391E-05  3144   0.311E-02    0.171E-02
DAV:   8    -0.295385516228E+03   -0.77525E-06   -0.53802E-06  2256   0.213E-02
   1 F= -.29538552E+03 E0= -.29538552E+03  d E =-.122022E-17

Cu3I4, as DFT relaxed it:
P-43m; a 5.887, b 5.887, c 5.887, α 90.0, β 90.0, γ 90.0
Cu 3d 0.000 0.000 0.500
I 4e 0.744 0.256 0.744
Cu has 4 I at 2.57 Å.

The relaxation of Cu3I4 on the coarser k-mesh, printed by the script:
step   energy/eV  volume/Å³  force/(eV/Å)  pressure/GPa  cycles
   1  -130.53468    208.903        0.0394        -0.862      10
   2  -130.54547    204.753        0.0436        -0.208      15
   3  -130.54702    204.232        0.0066         -0.08      14
   4  -130.54666    203.695         0.005         0.114      14
   5  -130.54696    204.019        0.0005        -0.028      15

VASP's OSZICAR for Cu3I4, on the final 6×6×6 k-mesh:
       N       E                     dE             d eps       ncg     rms          rms(c)
DAV:   1    -0.130785783955E+03   -0.13079E+03   -0.31794E+00  2416   0.184E+01    0.555E+00
DAV:   2    -0.130654180520E+03    0.13160E+00   -0.30547E+00  2304   0.344E+01    0.422E+00
DAV:   3    -0.130548096878E+03    0.10608E+00   -0.52748E-01  2452   0.126E+01    0.105E+00
DAV:   4    -0.130551558267E+03   -0.34614E-02   -0.36387E-02  2964   0.221E+00    0.374E-01
DAV:   5    -0.130550419279E+03    0.11390E-02   -0.64661E-03  2424   0.137E+00    0.112E-01
DAV:   6    -0.130550487558E+03   -0.68279E-04   -0.54419E-04  2304   0.147E-01    0.739E-02
DAV:   7    -0.130550485426E+03    0.21323E-05   -0.12247E-05  2292   0.300E-02    0.398E-02
DAV:   8    -0.130550478879E+03    0.65469E-05   -0.38667E-05  2288   0.107E-01    0.675E-03
DAV:   9    -0.130550479921E+03   -0.10421E-05   -0.57714E-06  1484   0.165E-02
   1 F= -.13055048E+03 E0= -.13053840E+03  d E =-.241647E-01

Cu2I3, as DFT relaxed it:
Imm2; a 4.085, b 12.440, c 5.897, α 90.0, β 90.0, γ 90.0
Cu 4d 0.500 0.163 0.255
I 2b 0.000 0.500 0.501
I 4d 0.500 0.338 0.020
Cu has 4 I at 2.52–2.57 Å.

The relaxation of Cu2I3 on the coarser k-mesh, printed by the script:
step  energy/eV  volume/Å³  force/(eV/Å)  pressure/GPa  cycles
   1  -95.09626     158.56        0.0382        -1.183      11
   2    -95.114    155.409        0.0401        -0.795      13
   3  -95.12865    150.359        0.0211         0.027      13
   4  -95.12856    150.773        0.0057        -0.131      12
   5  -95.12889    150.371        0.0054        -0.105      14
   6  -95.12836    148.738        0.0052         0.209      12
   7    -95.129     149.92        0.0019        -0.019      13
   8  -95.11548     149.92        0.0096         0.004      10
   9  -95.11105    146.941        0.0121         0.496      24
  10  -95.11598    149.855        0.0025         0.037      12

VASP's OSZICAR for Cu2I3, on the final 9×6×6 k-mesh:
       N       E                     dE             d eps       ncg     rms          rms(c)
DAV:   1    -0.952062148055E+02   -0.95206E+02   -0.15257E+00  7219   0.119E+01    0.354E+00
DAV:   2    -0.951858857254E+02    0.20329E-01   -0.10740E+00  8008   0.226E+01    0.285E+00
DAV:   3    -0.951233020167E+02    0.62584E-01   -0.24846E-01  7891   0.101E+01    0.844E-01
DAV:   4    -0.951255699527E+02   -0.22679E-02   -0.17056E-02  7861   0.758E-01    0.303E-01
DAV:   5    -0.951258105964E+02   -0.24064E-03   -0.62262E-03  7824   0.141E+00    0.226E-01
DAV:   6    -0.951254321984E+02    0.37840E-03   -0.19111E-03  7924   0.908E-01    0.330E-02
DAV:   7    -0.951254560291E+02   -0.23831E-04   -0.15659E-04  7615   0.678E-02    0.409E-02
DAV:   8    -0.951254549724E+02    0.10567E-05   -0.34735E-06  7413   0.173E-02
   1 F= -.95125455E+02 E0= -.95115994E+02  d E =-.189224E-01

Cu5I7, as DFT relaxed it:
C2; a 13.110, b 5.899, c 9.238, α 90.0, β 98.2, γ 90.0
Cu 2a 0.000 0.426 0.000
Cu 4c 0.715 0.424 0.143
Cu 4c 0.641 0.932 0.431
I 4c 0.859 0.684 0.079
I 4c 0.568 0.670 0.216
I 4c 0.790 0.167 0.356
I 2b 0.000 0.686 0.500
Cu has 4 I at 2.53–2.58 Å.

The relaxation of Cu5I7 on the coarser k-mesh, printed by the script:
step   energy/eV  volume/Å³  force/(eV/Å)  pressure/GPa  cycles
   1  -225.62351    369.029        0.0271        -1.074      13
   2  -225.66111    361.696        0.0304        -0.643      15
   3  -225.68018    353.237        0.0093         0.111      14
   4  -225.67948      354.6        0.0048        -0.185      15
   5  -225.67998    353.641         0.003        -0.016      17

VASP's OSZICAR for Cu5I7, on the final 6×5×4 k-mesh:
       N       E                     dE             d eps       ncg     rms          rms(c)
DAV:   1    -0.226187617222E+03   -0.22619E+03   -0.64030E+00 12984   0.249E+01    0.820E+00
DAV:   2    -0.226024628472E+03    0.16299E+00   -0.65011E+00 11697   0.471E+01    0.753E+00
DAV:   3    -0.225840506585E+03    0.18412E+00   -0.37417E+00 11202   0.311E+01    0.466E+00
DAV:   4    -0.225686251939E+03    0.15425E+00   -0.73635E-01 12430   0.152E+01    0.175E+00
DAV:   5    -0.225717634992E+03   -0.31383E-01   -0.25379E-01 16059   0.749E+00    0.179E+00
DAV:   6    -0.225701070812E+03    0.16564E-01   -0.82599E-02 10588   0.687E+00    0.824E-01
DAV:   7    -0.225697269135E+03    0.38017E-02   -0.34953E-02 12283   0.346E+00    0.399E-01
DAV:   8    -0.225697362474E+03   -0.93340E-04   -0.81575E-03 12612   0.118E+00    0.228E-01
DAV:   9    -0.225697366147E+03   -0.36725E-05   -0.18658E-03 10739   0.861E-01    0.815E-02
DAV:  10    -0.225697373367E+03   -0.72203E-05   -0.38865E-04 13258   0.260E-01    0.255E-02
DAV:  11    -0.225697377014E+03   -0.36470E-05   -0.62816E-05 11467   0.727E-02    0.206E-02
DAV:  12    -0.225697377377E+03   -0.36244E-06   -0.60594E-06  5831   0.375E-02
   1 F= -.22569738E+03 E0= -.22567780E+03  d E =-.391474E-01

AuI2, as DFT relaxed it:
P-1; a 7.405, b 7.446, c 8.010, α 70.3, β 86.2, γ 82.4
Au 2i 0.481 0.508 0.253
Au 2i 0.251 0.973 0.361
I 2i 0.175 0.751 0.181
I 2i 0.190 0.684 0.688
I 2i 0.297 0.214 0.530
I 2i 0.337 0.237 0.041
Au has 4 I at 2.64–2.95 Å.

The relaxation of AuI2 on the coarser k-mesh, printed by the script:
step   energy/eV  volume/Å³  force/(eV/Å)  pressure/GPa  cycles
   1  -392.65589    444.561        0.1384        -0.274      24
   2  -392.69137    435.715        0.1458        -0.157      12
   3  -392.75617    425.311         0.128         0.037      11
   4  -392.80158    420.384        0.1369        -0.012      11
   5  -392.82605    414.363        0.1629         0.113      11
   6  -392.83955    411.568        0.1283         0.087      12
   7  -392.84573    412.653        0.0499         0.057      11
   8  -392.85017      412.8        0.0272        -0.036      11
   9  -392.85147    410.994        0.0276         0.059      11
  10  -392.85223    411.896        0.0159         0.032      12

VASP's OSZICAR for AuI2, on the final 4×3×3 k-mesh:
       N       E                     dE             d eps       ncg     rms          rms(c)
DAV:   1    -0.392914585170E+03   -0.39291E+03   -0.38635E+00  4576   0.988E+00    0.390E+00
DAV:   2    -0.392834617314E+03    0.79968E-01   -0.48333E-01  5376   0.107E+01    0.541E+00
DAV:   3    -0.392840537543E+03   -0.59202E-02   -0.73740E-02  5184   0.155E+00    0.527E+00
DAV:   4    -0.392893653122E+03   -0.53116E-01   -0.13425E-01  5736   0.642E+00    0.370E+00
DAV:   5    -0.392875974420E+03    0.17679E-01   -0.39317E-02  5176   0.168E+00    0.295E+00
DAV:   6    -0.392876346188E+03   -0.37177E-03   -0.24026E-03  5736   0.507E-01    0.248E+00
DAV:   7    -0.392858905629E+03    0.17441E-01   -0.93603E-03  5832   0.163E+00    0.186E+00
DAV:   8    -0.392843718152E+03    0.15187E-01   -0.34031E-02  6240   0.240E+00    0.968E-01
DAV:   9    -0.392847783373E+03   -0.40652E-02   -0.48702E-03  5056   0.850E-01    0.122E+00
DAV:  10    -0.392848173034E+03   -0.38966E-03   -0.78988E-04  5144   0.175E-01    0.125E+00
DAV:  11    -0.392847812716E+03    0.36032E-03   -0.23290E-05  3616   0.726E-02    0.124E+00
DAV:  12    -0.392846928960E+03    0.88376E-03   -0.15639E-04  5608   0.161E-01    0.113E+00
DAV:  13    -0.392841146241E+03    0.57827E-02   -0.11683E-02  5768   0.176E+00    0.520E-01
DAV:  14    -0.392841418195E+03   -0.27195E-03   -0.35029E-03  4776   0.362E-01    0.289E-01
DAV:  15    -0.392841526432E+03   -0.10824E-03   -0.11847E-04  5472   0.928E-02    0.306E-01
DAV:  16    -0.392841292253E+03    0.23418E-03   -0.17373E-04  5240   0.231E-01    0.224E-01
DAV:  17    -0.392841157580E+03    0.13467E-03   -0.52530E-04  6256   0.282E-01    0.895E-02
DAV:  18    -0.392841152333E+03    0.52467E-05   -0.10115E-04  5320   0.115E-01    0.219E-02
DAV:  19    -0.392841153046E+03   -0.71228E-06   -0.59657E-06  2288   0.398E-02
   1 F= -.39284115E+03 E0= -.39284115E+03  d E =-.483484E-14

AuI5, as DFT relaxed it:
C2/c; a 17.103, b 4.412, c 13.176, α 90.0, β 108.0, γ 90.0
Au 4d 0.250 0.250 0.500
I 8f 0.388 0.130 0.457
I 8f 0.179 0.031 0.816
I 4e 0.000 0.005 0.250
Au has 4 I at 2.64–2.66 Å; I–I contacts of 2.92 Å.

The relaxation of AuI5 on the coarser k-mesh, printed by the script:
step   energy/eV  volume/Å³  force/(eV/Å)  pressure/GPa  cycles
   1  -342.47723    513.263        0.0447        -0.542      11
   2  -342.51852    503.042         0.045        -0.488      12
   3  -342.55989    490.691        0.0418        -0.322      12
   4  -342.58608     475.25         0.021        -0.039      12
   5   -342.5867    471.284        0.0146         0.048      11
   6  -342.58697    471.822        0.0114         0.058      14
   7  -342.58763    472.824        0.0035         0.013      13

VASP's OSZICAR for AuI5, on the final 6×3×2 k-mesh:
       N       E                     dE             d eps       ncg     rms          rms(c)
DAV:   1    -0.343005541332E+03   -0.34301E+03   -0.55923E+00  4528   0.215E+01    0.517E+00
DAV:   2    -0.342583526092E+03    0.42202E+00   -0.14561E+00  4696   0.179E+01    0.531E+00
DAV:   3    -0.342609103940E+03   -0.25578E-01   -0.30139E-01  4168   0.219E+00    0.435E+00
DAV:   4    -0.342622848280E+03   -0.13744E-01   -0.67482E-02  4736   0.490E+00    0.117E+00
DAV:   5    -0.342608977866E+03    0.13870E-01   -0.20487E-02  4688   0.265E+00    0.422E-01
DAV:   6    -0.342608446150E+03    0.53172E-03   -0.65130E-03  4680   0.538E-01    0.303E-01
DAV:   7    -0.342608504578E+03   -0.58429E-04   -0.29549E-04  3480   0.785E-02    0.276E-01
DAV:   8    -0.342608509804E+03   -0.52262E-05   -0.95412E-06  2568   0.301E-02    0.275E-01
DAV:   9    -0.342608446927E+03    0.62877E-04   -0.29473E-06  1968   0.378E-02    0.273E-01
DAV:  10    -0.342608264328E+03    0.18260E-03   -0.10693E-04  4384   0.134E-01    0.297E-01
DAV:  11    -0.342608063827E+03    0.20050E-03   -0.12651E-03  4688   0.542E-01    0.976E-01
DAV:  12    -0.342608278861E+03   -0.21503E-03   -0.11197E-03  5112   0.215E-01    0.140E+00
DAV:  13    -0.342608211322E+03    0.67539E-04   -0.37767E-05  3504   0.586E-02    0.125E+00
DAV:  14    -0.342608046910E+03    0.16441E-03   -0.57368E-04  4728   0.261E-01    0.442E-01
DAV:  15    -0.342608096316E+03   -0.49407E-04   -0.55863E-04  4096   0.105E-01    0.162E-01
DAV:  16    -0.342608110316E+03   -0.14000E-04   -0.41439E-05  3944   0.427E-02    0.230E-01
DAV:  17    -0.342608106941E+03    0.33746E-05   -0.15473E-06  1728   0.201E-02
   1 F= -.34260811E+03 E0= -.34260811E+03  d E =-.914589E-63

CuI2, as DFT relaxed it:
C2/m; a 7.697, b 3.781, c 7.268, α 90.0, β 118.3, γ 90.0
Cu 2a 0.000 0.000 0.000
I 4i 0.499 0.000 0.752
Cu has 4 I at 2.61 Å.

The relaxation of CuI2 on the coarser k-mesh, printed by the script:
step  energy/eV  volume/Å³  force/(eV/Å)  pressure/GPa  cycles
   1  -59.62072     101.68        0.0871        -0.649      18
   2  -59.62932     99.656        0.0892        -0.574      14
   3  -59.65348     94.469        0.0777        -0.105      21
   4  -59.65228     92.163        0.0566         0.148      13
   5  -59.65364     93.104        0.0471        -0.233      13
   6  -59.65605     92.658        0.0231         0.015      11
   7  -59.65592     93.282        0.0153        -0.041      13
   8  -59.65614     93.106        0.0022        -0.037      12

VASP's OSZICAR for CuI2, on the final 10×9×5 k-mesh:
       N       E                     dE             d eps       ncg     rms          rms(c)
DAV:   1     0.101836937024E+03    0.10184E+03   -0.11960E+04 26360   0.970E+02
DAV:   2    -0.548395732880E+02   -0.15668E+03   -0.13878E+03 26240   0.204E+02
DAV:   3    -0.655880085876E+02   -0.10748E+02   -0.10585E+02 30804   0.623E+01
DAV:   4    -0.658767025992E+02   -0.28869E+00   -0.28839E+00 31936   0.111E+01
DAV:   5    -0.658830169047E+02   -0.63143E-02   -0.63129E-02 32286   0.149E+00
DAV:   6    -0.658833281625E+02   -0.31126E-03   -0.31125E-03 34754   0.295E-01    0.115E+01
DAV:   7    -0.597292186190E+02    0.61541E+01   -0.11775E+01 29086   0.513E+01    0.124E+01
DAV:   8    -0.596680845016E+02    0.61134E-01   -0.71345E-01 33230   0.133E+01    0.835E+00
DAV:   9    -0.596610754472E+02    0.70091E-02   -0.53296E-01 30192   0.156E+01    0.336E+00
DAV:  10    -0.596555995899E+02    0.54759E-02   -0.82995E-02 31210   0.263E+00    0.150E+00
DAV:  11    -0.596548267932E+02    0.77280E-03   -0.30803E-02 32084   0.358E+00    0.587E-01
DAV:  12    -0.596563908348E+02   -0.15640E-02   -0.61896E-03 28212   0.955E-01    0.255E-01
DAV:  13    -0.596567425852E+02   -0.35175E-03   -0.63057E-04 32630   0.278E-01    0.188E-01
DAV:  14    -0.596570227914E+02   -0.28021E-03   -0.61239E-04 29644   0.225E-01    0.878E-02
DAV:  15    -0.596571156882E+02   -0.92897E-04   -0.80438E-05 32774   0.116E-01    0.597E-02
DAV:  16    -0.596572436924E+02   -0.12800E-03   -0.15425E-04 32686   0.199E-01    0.332E-02
DAV:  17    -0.596572785669E+02   -0.34874E-04   -0.59959E-05 34018   0.982E-02    0.316E-02
DAV:  18    -0.596572918092E+02   -0.13242E-04   -0.92863E-06 32930   0.327E-02    0.293E-02
DAV:  19    -0.596573349866E+02   -0.43177E-04   -0.93685E-05 28708   0.117E-01    0.236E-02
DAV:  20    -0.596573573905E+02   -0.22404E-04   -0.68563E-05 36874   0.107E-01    0.110E-02
DAV:  21    -0.596573675638E+02   -0.10173E-04   -0.35832E-05 34896   0.718E-02    0.798E-03
DAV:  22    -0.596573718875E+02   -0.43238E-05   -0.11701E-05 34732   0.375E-02    0.599E-03
DAV:  23    -0.596573735181E+02   -0.16306E-05   -0.29511E-06 24940   0.220E-02    0.353E-03
DAV:  24    -0.596573736832E+02   -0.16502E-06   -0.20729E-06 18362   0.199E-02
   1 F= -.59657374E+02 E0= -.59652618E+02  d E =-.951194E-02  mag=    -0.0005

SrI3, as DFT relaxed it:
P-1; a 6.184, b 8.022, c 8.427, α 114.9, β 110.9, γ 93.3
Sr 2i 0.110 0.327 0.223
I 2i 0.384 0.633 0.099
I 2i 0.671 0.292 0.361
I 2i 0.063 0.923 0.244
Sr has 7 I at 3.25–3.61 Å; I–I contacts of 2.91 Å.

The relaxation of SrI3 on the coarser k-mesh, printed by the script:
step   energy/eV  volume/Å³  force/(eV/Å)  pressure/GPa  cycles
   1  -196.38071    360.865        0.0922        -0.339      10
   2  -196.39799    353.683        0.0988        -0.116      12
   3  -196.41662    346.509        0.0344        -0.014      11
   4  -196.41907    343.353        0.0108         0.005      15

VASP's OSZICAR for SrI3, on the final 4×4×4 k-mesh:
       N       E                     dE             d eps       ncg     rms          rms(c)
DAV:   1    -0.196465860703E+03   -0.19647E+03   -0.22173E+00  3284   0.767E+00    0.161E+01
DAV:   2    -0.196428644017E+03    0.37217E-01   -0.16124E-01  3712   0.199E+00    0.864E+00
DAV:   3    -0.196418077517E+03    0.10567E-01   -0.12129E-01  3692   0.144E+00    0.684E-01
DAV:   4    -0.196417889916E+03    0.18760E-03   -0.27108E-02  3816   0.685E-01    0.733E-01
DAV:   5    -0.196417766292E+03    0.12362E-03   -0.19307E-03  3992   0.163E-01    0.206E-01
DAV:   6    -0.196417725630E+03    0.40662E-04   -0.32922E-04  3696   0.733E-02    0.580E-02
DAV:   7    -0.196417729344E+03   -0.37146E-05   -0.86663E-05  4176   0.368E-02    0.300E-02
DAV:   8    -0.196417731870E+03   -0.25256E-05   -0.10289E-05  3476   0.116E-02    0.300E-02
DAV:   9    -0.196417733479E+03   -0.16088E-05   -0.19438E-06  2348   0.749E-03
   1 F= -.19641773E+03 E0= -.19641773E+03  d E =-.176384E-13

SrI4, as DFT relaxed it:
P-1; a 6.273, b 8.704, c 8.898, α 70.0, β 86.9, γ 70.5
Sr 2i 0.160 0.672 0.113
I 2i 0.727 0.521 0.156
I 2i 0.234 0.015 0.158
I 2i 0.910 0.851 0.386
I 2i 0.390 0.306 0.427
Sr has 7 I at 3.29–3.37 Å; I–I contacts of 2.84–3.12 Å.

The relaxation of SrI4 on the coarser k-mesh, printed by the script:
step   energy/eV  volume/Å³  force/(eV/Å)  pressure/GPa  cycles
   1  -245.38265    445.303        0.0745        -0.331      10
   2  -245.40232    436.447         0.073        -0.104       9
   3  -245.41275      427.2        0.0255         0.016      12
   4   -245.4152    429.227         0.006        -0.008      10

VASP's OSZICAR for SrI4, on the final 4×3×3 k-mesh:
       N       E                     dE             d eps       ncg     rms          rms(c)
DAV:   1    -0.245450419067E+03   -0.24545E+03   -0.25031E+00  2076   0.745E+00    0.157E+01
DAV:   2    -0.245424061354E+03    0.26358E-01   -0.13331E-01  2496   0.171E+00    0.848E+00
DAV:   3    -0.245414329752E+03    0.97316E-02   -0.86667E-02  2432   0.120E+00    0.679E-01
DAV:   4    -0.245414678621E+03   -0.34887E-03   -0.23118E-02  2426   0.592E-01    0.765E-01
DAV:   5    -0.245414618889E+03    0.59732E-04   -0.14973E-03  2640   0.137E-01    0.307E-01
DAV:   6    -0.245414570110E+03    0.48779E-04   -0.21735E-04  2372   0.579E-02    0.699E-02
DAV:   7    -0.245414564145E+03    0.59652E-05   -0.12701E-04  2440   0.426E-02    0.363E-02
DAV:   8    -0.245414566586E+03   -0.24406E-05   -0.25513E-05  2224   0.162E-02
   1 F= -.24541457E+03 E0= -.24541457E+03  d E =-.196141E-22
